# A search under pressure: Ba4SnW3O14

DFT here is VASP in r²SCAN+rVV10.

S1 at 5 GPa, as DFT relaxed it:
Cm; a 8.173, b 11.483, c 7.002, α 90.0, β 107.2, γ 90.0
Ba 2a 0.009 0.000 0.943
Ba 2a 0.532 0.000 0.985
Ba 4b 0.665 0.747 0.466
Sn 2a 0.410 0.000 0.439
W 2a 0.904 0.000 0.421
W 4b 0.267 0.250 0.006
O 4b 0.273 0.133 0.836
O 4b 0.838 0.126 0.198
O 4b 0.551 0.265 0.030
O 4b 0.717 0.861 0.813
O 4b 0.365 0.859 0.241
O 2a 0.662 0.000 0.383
O 2a 0.114 0.000 0.362
O 4b 0.448 0.380 0.595
Ba has 11 O at 2.57–3.11 Å; Sn has 4 O at 2.09–2.32 Å; W has 5 or 6 O at 1.80–2.08 Å, not counting any longer bonds.

VASP's OSZICAR for S1 at 5 GPa, and the stress from its OUTCAR, to which the script adds a correction for the finite basis (the Pulay stress):
       N       E                     dE             d eps       ncg     rms          rms(c)
DAV:   1    -0.434868062363E+03   -0.43487E+03   -0.69678E+00  9766   0.156E+01    0.792E+01
DAV:   2    -0.434476015038E+03    0.39205E+00   -0.11874E+00 10474   0.827E+00    0.429E+01
DAV:   3    -0.434505888518E+03   -0.29873E-01   -0.21335E-01 10548   0.491E+00    0.951E+00
DAV:   4    -0.434485443017E+03    0.20446E-01   -0.56838E-02 10376   0.230E+00    0.150E+00
DAV:   5    -0.434486950662E+03   -0.15076E-02   -0.21073E-02 10162   0.794E-01    0.716E-01
DAV:   6    -0.434486653696E+03    0.29697E-03   -0.20962E-03 10640   0.477E-01    0.385E-01
DAV:   7    -0.434486650935E+03    0.27608E-05   -0.68668E-04  9973   0.184E-01    0.246E-01
DAV:   8    -0.434486623148E+03    0.27787E-04   -0.15233E-04  9704   0.123E-01    0.435E-02
DAV:   9    -0.434486616268E+03    0.68802E-05   -0.24259E-05  6426   0.400E-02    0.655E-02
DAV:  10    -0.434486607529E+03    0.87393E-05   -0.38265E-06  4818   0.326E-02    0.281E-02
DAV:  11    -0.434486608712E+03   -0.11829E-05   -0.21967E-06  4711   0.208E-02
   1 F= -.43448661E+03 E0= -.43448661E+03  d E =-.106393E-37
  in kB      46.74850    48.54972    47.09476     0.00000    -0.00000    -0.19678
  external pressure =       47.46 kB  Pullay stress =        0.00 kB

S2 at 5 GPa, as DFT relaxed it:
Cm; a 8.175, b 11.491, c 13.987, α 90.0, β 107.0, γ 90.0
Ba 4b 0.369 0.751 0.522
Ba 2a 0.998 0.000 0.762
Ba 2a 0.520 0.000 0.783
Ba 4b 0.357 0.754 0.022
Ba 2a 0.974 0.000 0.266
Ba 2a 0.486 0.000 0.282
Sn 2a 0.129 0.000 0.537
Sn 2a 0.114 0.000 0.036
W 4b 0.264 0.750 0.752
W 2a 0.628 0.000 0.544
W 4b 0.705 0.249 0.251
W 2a 0.626 0.000 0.044
O 4b 0.581 0.120 0.956
O 2a 0.416 0.000 0.574
O 2a 0.868 0.000 0.564
O 4b 0.257 0.867 0.837
O 4b 0.812 0.861 0.849
O 4b 0.692 0.126 0.656
O 4b 0.167 0.141 0.635
O 4b 0.480 0.236 0.740
O 4b 0.582 0.120 0.458
O 2a 0.418 0.000 0.075
O 2a 0.868 0.000 0.063
O 4b 0.252 0.871 0.337
O 4b 0.799 0.858 0.347
O 4b 0.694 0.127 0.154
O 4b 0.167 0.140 0.136
O 4b 0.477 0.236 0.241
Ba has 9 to 13 O at 2.57–3.23 Å; Sn has 4 O at 2.09–2.38 Å; W has 5 or 6 O at 1.80–2.08 Å, not counting any longer bonds.

VASP's OSZICAR for S2 at 5 GPa, and the stress from its OUTCAR, to which the script adds a correction for the finite basis (the Pulay stress):
       N       E                     dE             d eps       ncg     rms          rms(c)
DAV:   1    -0.869018035997E+03   -0.86902E+03   -0.13938E+01 11736   0.193E+01    0.918E+01
DAV:   2    -0.868928630184E+03    0.89406E-01   -0.10006E+00 12864   0.956E+00    0.622E+01
DAV:   3    -0.868979312643E+03   -0.50682E-01   -0.53441E-01 12136   0.425E+00    0.110E+01
DAV:   4    -0.868939920278E+03    0.39392E-01   -0.12672E-01 12536   0.237E+00    0.167E+00
DAV:   5    -0.868941206642E+03   -0.12864E-02   -0.30485E-02 12736   0.967E-01    0.604E-01
DAV:   6    -0.868940835872E+03    0.37077E-03   -0.27910E-03 12288   0.455E-01    0.202E-01
DAV:   7    -0.868940882433E+03   -0.46560E-04   -0.16329E-03 11824   0.271E-01    0.155E-01
DAV:   8    -0.868940812288E+03    0.70145E-04   -0.34937E-04 10192   0.148E-01    0.120E-01
DAV:   9    -0.868940806338E+03    0.59500E-05   -0.65552E-05  7488   0.695E-02
   1 F= -.86894081E+03 E0= -.86894081E+03  d E =-.943466E-39
  in kB      45.85649    46.14024    46.13209     0.00000    -0.00000     0.17550
  external pressure =       46.04 kB  Pullay stress =        0.00 kB

P1 at 5 GPa, as DFT relaxed it:
P1; a 3.990, b 5.743, c 12.906, α 95.7, β 98.9, γ 90.0
Ba 0.569 0.517 0.110
Ba 0.462 0.968 0.888
Ba 0.693 0.076 0.358
Ba 0.343 0.409 0.635
Sn 0.956 0.466 0.882
W 0.073 0.019 0.116
W 0.183 0.573 0.338
W 0.874 0.911 0.654
O 0.798 0.657 0.565
O 0.228 0.349 0.429
O 0.899 0.706 0.774
O 0.123 0.295 0.217
O 0.350 0.917 0.669
O 0.677 0.567 0.326
O 0.457 0.467 0.886
O 0.571 0.019 0.113
O 0.015 0.748 0.000
O 0.015 0.237 0.001
O 0.123 0.789 0.217
O 0.899 0.179 0.774
O 0.228 0.833 0.426
O 0.798 0.132 0.565
Ba has 11 or 12 O at 2.62–3.10 Å; Sn has 6 O at 1.99–2.10 Å; W has 5 or 6 O at 1.76–2.10 Å, not counting longer bonds.

VASP's OSZICAR for P1 at 5 GPa, and the stress from its OUTCAR, to which the script adds a correction for the finite basis (the Pulay stress):
       N       E                     dE             d eps       ncg     rms          rms(c)
DAV:   1    -0.437952465322E+03   -0.43795E+03   -0.40326E+01 34856   0.285E+01    0.587E+01
DAV:   2    -0.434636492025E+03    0.33160E+01   -0.27968E+01 34702   0.339E+01    0.385E+01
DAV:   3    -0.435031176750E+03   -0.39468E+00   -0.19319E+01 34436   0.132E+01    0.242E+01
DAV:   4    -0.435079388184E+03   -0.48211E-01   -0.42692E+01 33206   0.179E+01    0.979E+00
DAV:   5    -0.433799532175E+03    0.12799E+01   -0.18226E+00 35118   0.853E+00    0.444E+00
DAV:   6    -0.433626462642E+03    0.17307E+00   -0.13798E+00 34170   0.579E+00    0.320E+00
DAV:   7    -0.433511342114E+03    0.11512E+00   -0.48243E-01 35682   0.304E+00    0.152E+00
DAV:   8    -0.433508667867E+03    0.26742E-02   -0.95171E-02 34672   0.159E+00    0.745E-01
DAV:   9    -0.433507130033E+03    0.15378E-02   -0.15360E-02 34672   0.750E-01    0.752E-01
DAV:  10    -0.433505805351E+03    0.13247E-02   -0.13500E-02 33932   0.432E-01    0.397E-01
DAV:  11    -0.433505693151E+03    0.11220E-03   -0.97834E-03 32302   0.425E-01    0.387E-01
DAV:  12    -0.433505259471E+03    0.43368E-03   -0.16612E-03 34410   0.162E-01    0.223E-01
DAV:  13    -0.433505324553E+03   -0.65082E-04   -0.14836E-04 32998   0.627E-02    0.210E-01
DAV:  14    -0.433505248970E+03    0.75583E-04   -0.36895E-04 26178   0.612E-02    0.755E-02
DAV:  15    -0.433505273586E+03   -0.24616E-04   -0.88800E-05 17022   0.523E-02    0.622E-02
DAV:  16    -0.433505245389E+03    0.28198E-04   -0.44276E-05 15594   0.493E-02    0.209E-02
DAV:  17    -0.433505248031E+03   -0.26418E-05   -0.24410E-05 19678   0.346E-02
   1 F= -.43350525E+03 E0= -.43349497E+03  d E =-.205550E-01
  in kB      46.51563    48.34434    46.98490     0.00645    -0.92195     0.05710
  external pressure =       47.28 kB  Pullay stress =        0.00 kB

SnO2 at 5 GPa, as DFT relaxed it:
P42/mnm; a 4.704, b 4.704, c 3.187, α 90.0, β 90.0, γ 90.0
Sn 2a 0.500 0.500 0.500
O 4f 0.195 0.805 0.500
Sn has 6 O at 2.03–2.05 Å.

VASP's OSZICAR for SnO2 at 5 GPa, and the stress from its OUTCAR, to which the script adds a correction for the finite basis (the Pulay stress):
       N       E                     dE             d eps       ncg     rms          rms(c)
DAV:   1    -0.833150424819E+02   -0.83315E+02   -0.18291E+00  4016   0.264E+01    0.233E+00
DAV:   2    -0.833135449209E+02    0.14976E-02   -0.91300E-02  3632   0.934E+00    0.179E+00
DAV:   3    -0.833152908526E+02   -0.17459E-02   -0.10521E-02  3760   0.120E+00    0.605E-01
DAV:   4    -0.833155340865E+02   -0.24323E-03   -0.63930E-04  3808   0.806E-01    0.605E-02
DAV:   5    -0.833155624206E+02   -0.28334E-04   -0.11867E-04  3904   0.157E-01    0.180E-02
DAV:   6    -0.833155595348E+02    0.28858E-05   -0.34371E-06  3152   0.981E-02    0.557E-03
DAV:   7    -0.833155594069E+02    0.12781E-06   -0.97349E-07  2240   0.153E-02
   1 F= -.83315559E+02 E0= -.83315559E+02  d E =-.227267E-31
  in kB      47.33942    47.33942    47.30930    -0.00000     0.00000     0.00000
  external pressure =       47.33 kB  Pullay stress =        0.00 kB

W at 5 GPa, as DFT relaxed it:
Im-3m; a 3.145, b 3.145, c 3.145, α 90.0, β 90.0, γ 90.0
W 2a 0.000 0.000 0.000
W has 14 neighbours at 2.72–3.15 Å.

VASP's OSZICAR for W at 5 GPa, and the stress from its OUTCAR, to which the script adds a correction for the finite basis (the Pulay stress):
       N       E                     dE             d eps       ncg     rms          rms(c)
DAV:   1    -0.531435064817E+02   -0.53144E+02   -0.43493E-01  5776   0.485E+00    0.396E+01
DAV:   2    -0.531420620998E+02    0.14444E-02   -0.21061E-03  7512   0.336E-01    0.242E+01
DAV:   3    -0.531425018857E+02   -0.43979E-03   -0.27711E-03  6352   0.377E-01    0.129E+00
DAV:   4    -0.531423956789E+02    0.10621E-03   -0.50731E-05  6688   0.671E-02    0.567E-01
DAV:   5    -0.531423836491E+02    0.12030E-04   -0.26553E-05  6760   0.399E-02    0.162E-01
DAV:   6    -0.531423803145E+02    0.33347E-05   -0.74003E-07  6824   0.743E-03    0.597E-02
DAV:   7    -0.531423810463E+02   -0.73184E-06   -0.41048E-08  3656   0.130E-03    0.283E-03
DAV:   8    -0.531423810051E+02    0.41204E-07   -0.31839E-09  3448   0.380E-04
   1 F= -.53142381E+02 E0= -.53142001E+02  d E =-.759375E-03
  in kB      41.92338    41.92338    41.92338    -0.00000    -0.00000    -0.00000
  external pressure =       41.92 kB  Pullay stress =        0.00 kB

Ba3W2O9 at 5 GPa, as DFT relaxed it:
R-3m; a 5.657, b 5.657, c 20.427, α 90.0, β 90.0, γ 120.0
Ba 3b 0.667 0.333 0.833
Ba 6c 0.000 0.000 0.712
W 6c 0.000 0.000 0.895
O 18h 0.322 0.161 0.939
O 9d 0.667 0.833 0.833
Ba has 12 O at 2.75–2.97 Å; W has 6 O at 1.81–2.07 Å.

VASP's OSZICAR for Ba3W2O9 at 5 GPa, and the stress from its OUTCAR, to which the script adds a correction for the finite basis (the Pulay stress):
       N       E                     dE             d eps       ncg     rms          rms(c)
DAV:   1    -0.282012155918E+03   -0.28201E+03   -0.37810E+00  7344   0.135E+01    0.617E+01
DAV:   2    -0.281953035743E+03    0.59120E-01   -0.28884E-01  9480   0.591E+00    0.373E+01
DAV:   3    -0.281964322742E+03   -0.11287E-01   -0.87002E-02  8536   0.274E+00    0.292E+00
DAV:   4    -0.281947053450E+03    0.17269E-01   -0.30497E-02  8816   0.181E+00    0.353E-01
DAV:   5    -0.281947601476E+03   -0.54803E-03   -0.72034E-03  7896   0.541E-01    0.872E-01
DAV:   6    -0.281947523614E+03    0.77862E-04   -0.97482E-04  9296   0.324E-01    0.136E-01
DAV:   7    -0.281947448924E+03    0.74690E-04   -0.61952E-04  8232   0.157E-01    0.463E-01
DAV:   8    -0.281947420256E+03    0.28668E-04   -0.22144E-04  8032   0.122E-01    0.173E-01
DAV:   9    -0.281947419929E+03    0.32668E-06   -0.20600E-05  5976   0.451E-02
   1 F= -.28194742E+03 E0= -.28194742E+03  d E =-.310796E-25
  in kB      47.77346    47.77346    47.19618     0.00000     0.00000     0.00000
  external pressure =       47.58 kB  Pullay stress =        0.00 kB
